# Self-consistent phonons for F3-1: Zn5SbSe4SCl3

Its self-consistent runs, the preliminary ones and those for corrections included. Energies and band edges depend on the cutoff and k-points, and different programs and functionals share no zero. A gap that is reported also takes in k-points off these meshes
| Program | Functional | Cutoff (eV) | Cell | Å³/atom | k-points | Energy (eV) | Band edges on its mesh (eV) | Pressure (GPa) | Largest force (eV/Å) |
| --- | --- | --- | --- | --- | --- | --- | --- | --- | --- |
| Our DFT code | r2scan+rvv10 | 500 | Zn5Sb1Se4S1Cl3 | 24.535 | 12 | −49193.58068 | 5.1471 7.1670 | −0.089 | 0.0278 |
| Our DFT code | r2scan+rvv10 | 500 | Zn5Sb1Se4S1Cl3 | 24.516 | 12 | −49193.58105 | 5.1495 7.1832 | 0.002 | 0.0010 |
| Our DFT code | r2scan+rvv10 | 500 | Zn5Sb1Se4S1Cl3 | 24.516 | 39 | −49193.58178 | 5.1822 7.1138 | 0.001 | 0.0020 |
| Our DFT code | r2scan+rvv10 | 500 | Zn5Sb1Se4S1Cl3 | 24.516 | 16 | −49193.58251 | 5.1459 7.3983 | 0.001 | 0.0020 |
| Our DFT code | r2scan+rvv10 | 500 | Zn10Sb2Se8S2Cl6 | 24.864 | 8 | −98385.51011 | 4.9055 6.9001 | −0.246 | 2.9572 |
| Our DFT code | r2scan+rvv10 | 500 | Zn10Sb2Se8S2Cl6 | 24.864 | 8 | −98385.94662 | 5.0088 7.0436 | −0.190 | 1.3511 |
| Our DFT code | r2scan+rvv10 | 500 | Zn10Sb2Se8S2Cl6 | 24.864 | 8 | −98386.12528 | 4.9281 7.0045 | −0.838 | 1.0980 |
| Our DFT code | r2scan+rvv10 | 500 | Zn10Sb2Se8S2Cl6 | 24.864 | 8 | −98385.91072 | 4.9489 7.0904 | 0.369 | 2.0208 |
| Our DFT code | r2scan+rvv10 | 500 | Zn10Sb2Se8S2Cl6 | 24.864 | 8 | −98385.79065 | 5.0319 7.0529 | −0.188 | 2.5879 |
| Our DFT code | r2scan+rvv10 | 500 | Zn10Sb2Se8S2Cl6 | 24.864 | 8 | −98386.20135 | 5.0428 7.0914 | −0.005 | 1.4556 |
| Our DFT code | r2scan+rvv10 | 500 | Zn10Sb2Se8S2Cl6 | 24.864 | 8 | −98385.95200 | 5.1162 7.2316 | −0.338 | 1.6521 |
| Our DFT code | r2scan+rvv10 | 500 | Zn10Sb2Se8S2Cl6 | 24.864 | 8 | −98386.06873 | 5.0444 7.1313 | −0.649 | 1.1746 |
| Our DFT code | r2scan+rvv10 | 500 | Zn10Sb2Se8S2Cl6 | 24.864 | 8 | −98385.85284 | 5.1936 7.2756 | −0.686 | 1.5823 |
| Our DFT code | r2scan+rvv10 | 500 | Zn10Sb2Se8S2Cl6 | 24.864 | 8 | −98385.84389 | 4.9733 7.0957 | −0.198 | 1.7706 |
| Our DFT code | r2scan+rvv10 | 500 | Zn10Sb2Se8S2Cl6 | 24.864 | 8 | −98385.89032 | 4.8823 7.0188 | 0.605 | 1.9916 |
| Our DFT code | r2scan+rvv10 | 500 | Zn10Sb2Se8S2Cl6 | 24.864 | 8 | −98385.73569 | 4.9484 6.8936 | −0.085 | 1.7912 |
| Our DFT code | r2scan+rvv10 | 500 | Zn10Sb2Se8S2Cl6 | 24.864 | 8 | −98386.17977 | 4.9334 6.8969 | −0.784 | 1.2289 |
| Our DFT code | r2scan+rvv10 | 500 | Zn10Sb2Se8S2Cl6 | 24.864 | 8 | −98385.93980 | 5.0088 7.0058 | 0.121 | 1.6517 |
